# Thermal conductivity of the lattice: La2CeZn3Pb3Br21, polymorph S556

The nominal charges in La2CeZn3Pb3Br21 are La +3, Ce +3, Zn +2, Pb +2 and Br -1.

Thermal conductivity of the lattice of polymorph S556, from three-phonon and isotope scattering in the learned potential (phono3py, relaxation times, with the terms between branches)
| T (K) | Mean over directions (W/(m K)) | Share from coherence between branches |
| --- | --- | --- |
| 100 | 0.375 | 41% |
| 200 | 0.307 | 65% |
| 300 | 0.286 | 75% |
| 600 | 0.266 | 87% |
| 900 | 0.260 | 91% |

At 300 K, in W/(m K)
| Mean | Error bar | Along a | Along b | Along c | Mean with 30 nm grains |
| --- | --- | --- | --- | --- | --- |
| 0.29 | ±0.06 | 0.312 | 0.301 | 0.259 | 0.271 |

Sources of the error bar of S556, added in quadrature
| Source | Arithmetic | Change (W/(m K)) |
| --- | --- | --- |
| Mesh, carried on to an endless one | (0.286 − 0.269)/(∛(60/27) − 1) | 0.056 |
| Range of the constants | 0.271 − 0.269 | 0.002 |

Diffusivity κ/C and effusivity √(κC) of S556, from the mean conductivity and the harmonic heat capacity
| T (K) | κ (W/(m K)) | C (MJ/(m³ K)) | Diffusivity (mm²/s) | Effusivity (W √s/(m² K)) |
| --- | --- | --- | --- | --- |
| 100 | 0.375 | 1.13 | 0.333 | 650 |
| 300 | 0.286 | 1.35 | 0.212 | 620 |
| 600 | 0.266 | 1.37 | 0.194 | 600 |

The modes of S556 at 300 K, with medians weighted by the heat carried as particles
| Median frequency (THz) | Speed (km/s) | Lifetime (ps) | Mean free path (nm) |
| --- | --- | --- | --- |
| 0.5 | 1.36 | 4.9 | 6.9 |

Anharmonicity of S556
| T (K) | Width ÷ frequency, capped at 100%, mean by heat capacity | Heat capacity in overdamped modes | Anharmonic share of the rms force |
| --- | --- | --- | --- |
| 100 | 1.9% | 0.0% | 21% |
| 300 | 5.7% | 0.0% | 39% |
| 600 | 11.4% | 0.0% | 44% |

Limits and warnings
The bar is the mean's alone, and covers the mesh and the range of the third-order constants, but those constants weren't tested against DFT for S556. It doesn't cover the harmonic supercell's size, four-phonon scattering, the shift of frequencies with temperature or defects, which may matter more.
With the force constants interpolated between the supercell's own wave vectors, S556 has imaginary modes down to 0.14i THz, which are left out of any sum that meets them. At q = (0, 0, 1/4) in the conventional cell's reciprocal axes, interpolation gives 0.14i THz, and a supercell that holds that wave vector gives 0.21 THz. So that mode is an artefact of the interpolation.
The potential has no spins, so magnetic order, its heat capacity and its coupling to the lattice are left out.
In S556 44% of the rms force at 600 K isn't harmonic, so its values at that temperature and above are rough.
For Ce in S556 59% of the rms force isn't harmonic at 300 K, so that element's motion is rough from there.
No separate long-range electric term is added to the phonons, so the splitting of longitudinal from transverse optical modes is missing at Γ and rough near it.
The values are for a perfect crystal, and assume that the phase survives at each temperature.

Wall time and hardware
The test of anharmonicity, the third-order constants and phono3py's three runs, in the learned potential, for S556 (60 atoms in the cell): 1,406 s on one H100 and 20 CPU cores, both shared with up to five other calculations.


